# A search under pressure: BaTi4Ge8

DFT here is VASP in r²SCAN+rVV10.

P1 at 20 GPa, as DFT relaxed it:
P1; a 5.098, b 5.117, c 15.530, α 94.7, β 94.7, γ 90.1
Ba 0.099 0.595 0.615
Ba 0.632 0.627 0.742
Ti 0.727 0.223 0.127
Ti 0.934 0.935 0.964
Ti 0.292 0.284 0.382
Ti 0.150 0.146 0.817
Ti 0.582 0.078 0.546
Ti 0.227 0.724 0.127
Ti 0.438 0.431 0.964
Ti 0.790 0.790 0.381
Ge 0.656 0.152 0.843
Ge 0.938 0.438 0.964
Ge 0.804 0.304 0.415
Ge 0.075 0.071 0.518
Ge 0.217 0.215 0.090
Ge 0.866 0.112 0.682
Ge 0.008 0.505 0.253
Ge 0.008 0.005 0.252
Ge 0.156 0.652 0.841
Ge 0.435 0.928 0.965
Ge 0.295 0.787 0.415
Ge 0.576 0.572 0.522
Ge 0.718 0.714 0.090
Ge 0.367 0.112 0.682
Ge 0.509 0.006 0.254
Ge 0.508 0.505 0.253
Ba has 10 neighbours at 2.92–3.22 Å; Ti has 12 or 14 neighbours at 2.45–4.03 Å; Ge has 6 to 9 neighbours at 2.42–3.54 Å.

VASP's OSZICAR for P1 at 20 GPa, and the stress from its OUTCAR, to which the script adds a correction for the finite basis (the Pulay stress):
       N       E                     dE             d eps       ncg     rms          rms(c)
DAV:   1    -0.417913337659E+03   -0.41791E+03   -0.56964E+01 32232   0.113E+02    0.277E+01
DAV:   2    -0.511270003568E+03   -0.93357E+02   -0.32784E+02 33320   0.192E+02    0.553E+01
DAV:   3    -0.419221118757E+03    0.92049E+02   -0.22354E+02 34192   0.106E+02    0.354E+01
DAV:   4    -0.404010580877E+03    0.15211E+02   -0.51340E+01 38288   0.603E+01    0.159E+01
DAV:   5    -0.400795115247E+03    0.32155E+01   -0.14734E+01 34120   0.274E+01    0.118E+01
DAV:   6    -0.399277408137E+03    0.15177E+01   -0.40496E+00 36400   0.124E+01    0.978E+00
DAV:   7    -0.397363255298E+03    0.19142E+01   -0.38281E+00 34112   0.107E+01    0.597E+00
DAV:   8    -0.396951371871E+03    0.41188E+00   -0.35471E+00 37064   0.848E+00    0.217E+00
DAV:   9    -0.397017411074E+03   -0.66039E-01   -0.85611E-01 33688   0.610E+00    0.149E+00
DAV:  10    -0.397043915372E+03   -0.26504E-01   -0.17756E-01 36936   0.275E+00    0.130E+00
DAV:  11    -0.397039458744E+03    0.44566E-02   -0.90871E-02 33584   0.257E+00    0.600E-01
DAV:  12    -0.397042751621E+03   -0.32929E-02   -0.47830E-02 37528   0.143E+00    0.309E-01
DAV:  13    -0.397044239395E+03   -0.14878E-02   -0.26344E-02 35096   0.109E+00    0.236E-01
DAV:  14    -0.397044087244E+03    0.15215E-03   -0.77455E-03 37192   0.715E-01    0.158E-01
DAV:  15    -0.397044099085E+03   -0.11842E-04   -0.13266E-03 35752   0.325E-01    0.608E-02
DAV:  16    -0.397044263937E+03   -0.16485E-03   -0.83049E-04 36832   0.251E-01    0.809E-02
DAV:  17    -0.397044161387E+03    0.10255E-03   -0.27363E-04 31336   0.145E-01    0.352E-02
DAV:  18    -0.397044175104E+03   -0.13717E-04   -0.69054E-05 24824   0.516E-02    0.333E-02
DAV:  19    -0.397044172534E+03    0.25705E-05   -0.16266E-05 16448   0.380E-02
   1 F= -.39704417E+03 E0= -.39701814E+03  d E =-.520620E-01
  in kB     191.08129   191.39935   188.65103    -0.87839     0.05914     0.12696
  external pressure =      190.38 kB  Pullay stress =        0.00 kB

S1 at 20 GPa, as DFT relaxed it:
Amm2; a 6.865, b 3.540, c 33.847, α 90.0, β 90.0, γ 90.0
Ba 2b 0.500 0.000 0.251
Ba 2a 0.000 0.000 0.283
Ti 2b 0.500 0.500 0.146
Ti 4c 0.748 0.000 0.444
Ti 2b 0.500 0.500 0.391
Ti 4c 0.751 0.000 0.027
Ti 2a 0.000 0.500 0.142
Ti 2a 0.000 0.500 0.383
Ge 4c 0.755 0.000 0.165
Ge 2b 0.500 0.500 0.462
Ge 4c 0.688 0.500 0.322
Ge 4c 0.816 0.500 0.212
Ge 4c 0.746 0.000 0.369
Ge 2b 0.500 0.500 0.011
Ge 2b 0.500 0.000 0.087
Ge 4c 0.749 0.500 0.085
Ge 2a 0.000 0.500 0.457
Ge 2a 0.000 0.500 0.008
Ge 2a 0.000 0.000 0.085
Ba has 12 neighbours at 3.08–3.60 Å; Ti has 11 to 14 neighbours at 2.42–3.98 Å; Ge has 7 to 9 neighbours at 2.41–3.40 Å.

VASP's OSZICAR for S1 at 20 GPa, and the stress from its OUTCAR, to which the script adds a correction for the finite basis (the Pulay stress):
       N       E                     dE             d eps       ncg     rms          rms(c)
DAV:   1    -0.399231867155E+03   -0.39923E+03   -0.90498E+00 18816   0.247E+01    0.474E+00
DAV:   2    -0.403555447911E+03   -0.43236E+01   -0.24476E+01 19720   0.586E+01    0.148E+01
DAV:   3    -0.398168646725E+03    0.53868E+01   -0.16082E+01 20704   0.266E+01    0.388E+00
DAV:   4    -0.398258278576E+03   -0.89632E-01   -0.13902E+00 21672   0.106E+01    0.188E+00
DAV:   5    -0.398277746210E+03   -0.19468E-01   -0.43769E-01 22200   0.538E+00    0.180E+00
DAV:   6    -0.398282341355E+03   -0.45951E-02   -0.11876E-01 22192   0.258E+00    0.175E+00
DAV:   7    -0.398289770561E+03   -0.74292E-02   -0.23346E-02 22000   0.176E+00    0.175E+00
DAV:   8    -0.398293611229E+03   -0.38407E-02   -0.12229E-02 20848   0.136E+00    0.154E+00
DAV:   9    -0.398296546635E+03   -0.29354E-02   -0.59595E-02 20680   0.634E+00    0.201E+00
DAV:  10    -0.398283071889E+03    0.13475E-01   -0.44874E-02 20968   0.257E+00    0.159E+00
DAV:  11    -0.398281818019E+03    0.12539E-02   -0.14967E-02 19960   0.171E+00    0.990E-01
DAV:  12    -0.398281638599E+03    0.17942E-03   -0.58663E-03 21976   0.866E-01    0.637E-01
DAV:  13    -0.398281682603E+03   -0.44003E-04   -0.24053E-03 22608   0.418E-01    0.506E-01
DAV:  14    -0.398281704437E+03   -0.21835E-04   -0.65525E-04 18872   0.274E-01    0.500E-01
DAV:  15    -0.398281554847E+03    0.14959E-03   -0.31421E-04 20176   0.386E-01    0.389E-01
DAV:  16    -0.398281413135E+03    0.14171E-03   -0.69778E-04 23136   0.732E-01    0.185E-01
DAV:  17    -0.398281438660E+03   -0.25525E-04   -0.47769E-04 20976   0.180E-01    0.141E-01
DAV:  18    -0.398281447689E+03   -0.90290E-05   -0.99030E-05 14680   0.136E-01    0.135E-01
DAV:  19    -0.398281450299E+03   -0.26092E-05   -0.45250E-05 12936   0.637E-02
   1 F= -.39828145E+03 E0= -.39826079E+03  d E =-.413291E-01
  in kB     195.43176   195.25283   195.16884     0.00000     0.00000     0.00000
  external pressure =      195.28 kB  Pullay stress =        0.00 kB

S2 at 20 GPa, as DFT relaxed it:
Cm; a 33.624, b 3.557, c 10.318, α 90.0, β 90.3, γ 90.0
Ba 2a 0.326 0.000 0.010
Ba 2a 0.343 0.000 0.667
Ba 2a 0.358 0.000 0.321
Ti 2a 0.222 0.500 0.003
Ti 2a 0.019 0.500 0.834
Ti 2a 0.466 0.500 0.994
Ti 2a 0.104 0.000 0.833
Ti 2a 0.221 0.500 0.662
Ti 2a 0.019 0.500 0.500
Ti 2a 0.461 0.500 0.669
Ti 2a 0.101 0.000 0.500
Ti 2a 0.218 0.500 0.339
Ti 2a 0.020 0.500 0.162
Ti 2a 0.460 0.500 0.328
Ti 2a 0.102 0.000 0.167
Ge 2a 0.239 0.000 0.833
Ge 2a 0.038 0.000 0.998
Ge 2a 0.396 0.500 0.863
Ge 2a 0.284 0.500 0.817
Ge 2a 0.443 0.000 0.832
Ge 2a 0.087 0.500 0.999
Ge 2a 0.163 0.000 0.002
Ge 2a 0.163 0.500 0.834
Ge 2a 0.243 0.000 0.500
Ge 2a 0.035 0.000 0.667
Ge 2a 0.400 0.500 0.514
Ge 2a 0.290 0.500 0.469
Ge 2a 0.446 0.000 0.498
Ge 2a 0.085 0.500 0.668
Ge 2a 0.162 0.000 0.666
Ge 2a 0.160 0.500 0.501
Ge 2a 0.241 0.000 0.174
Ge 2a 0.033 0.000 0.332
Ge 2a 0.398 0.500 0.116
Ge 2a 0.287 0.500 0.220
Ge 2a 0.445 0.000 0.160
Ge 2a 0.084 0.500 0.333
Ge 2a 0.161 0.000 0.335
Ge 2a 0.162 0.500 0.168
Ba has 12 or 13 neighbours at 3.01–3.61 Å; Ti has 10 to 15 neighbours at 2.42–3.93 Å; Ge has 6 to 9 neighbours at 2.35–3.46 Å.

VASP's OSZICAR for S2 at 20 GPa, and the stress from its OUTCAR, to which the script adds a correction for the finite basis (the Pulay stress):
       N       E                     dE             d eps       ncg     rms          rms(c)
DAV:   1    -0.598665088270E+03   -0.59867E+03   -0.12953E+01 36690   0.318E+01    0.631E+00
DAV:   2    -0.609985963730E+03   -0.11321E+02   -0.33006E+01 38640   0.566E+01    0.241E+01
DAV:   3    -0.596457734040E+03    0.13528E+02   -0.28230E+01 39525   0.334E+01    0.479E+00
DAV:   4    -0.597126065224E+03   -0.66833E+00   -0.28286E+00 41715   0.101E+01    0.261E+00
DAV:   5    -0.597131401647E+03   -0.53364E-02   -0.59999E-01 39735   0.692E+00    0.218E+00
DAV:   6    -0.597121997633E+03    0.94040E-02   -0.21613E-01 40185   0.352E+00    0.189E+00
DAV:   7    -0.597120312650E+03    0.16850E-02   -0.76604E-02 42210   0.245E+00    0.157E+00
DAV:   8    -0.597124590520E+03   -0.42779E-02   -0.34608E-02 39015   0.331E+00    0.967E-01
DAV:   9    -0.597118052989E+03    0.65375E-02   -0.59852E-02 41775   0.217E+00    0.480E-01
DAV:  10    -0.597117854230E+03    0.19876E-03   -0.30034E-02 41025   0.155E+00    0.323E-01
DAV:  11    -0.597118169006E+03   -0.31478E-03   -0.10128E-02 42210   0.794E-01    0.210E-01
DAV:  12    -0.597118406045E+03   -0.23704E-03   -0.26976E-03 42720   0.292E-01    0.217E-01
DAV:  13    -0.597118449480E+03   -0.43435E-04   -0.50598E-04 40575   0.109E-01    0.226E-01
DAV:  14    -0.597118432920E+03    0.16560E-04   -0.68332E-05 22800   0.128E-01    0.226E-01
DAV:  15    -0.597118268390E+03    0.16453E-03   -0.66077E-04 34245   0.591E-01    0.247E-01
DAV:  16    -0.597118208715E+03    0.59675E-04   -0.12426E-03 36135   0.591E-01    0.341E-01
DAV:  17    -0.597118224970E+03   -0.16255E-04   -0.64158E-04 34470   0.331E-01    0.359E-01
DAV:  18    -0.597118170706E+03    0.54264E-04   -0.11610E-04 29325   0.140E-01    0.354E-01
DAV:  19    -0.597118157172E+03    0.13534E-04   -0.37426E-05 23190   0.706E-02    0.356E-01
DAV:  20    -0.597118174319E+03   -0.17147E-04   -0.68180E-05 26670   0.199E-01    0.373E-01
DAV:  21    -0.597118255902E+03   -0.81583E-04   -0.14522E-04 32175   0.192E-01    0.399E-01
DAV:  22    -0.597118284086E+03   -0.28184E-04   -0.64962E-05 22965   0.630E-02    0.410E-01
DAV:  23    -0.597118278662E+03    0.54245E-05   -0.10120E-05 17355   0.305E-02
   1 F= -.59711828E+03 E0= -.59708536E+03  d E =-.658369E-01
  in kB     193.69743   196.98018   193.72196     0.00000    -0.00000     0.05306
  external pressure =      194.80 kB  Pullay stress =        0.00 kB

TiGe2 at 20 GPa, as DFT relaxed it:
Fddd (origin choice 1); a 4.782, b 8.180, c 8.504, α 90.0, β 90.0, γ 90.0
Ti 8b 0.250 0.250 0.750
Ge 16f 0.250 0.916 0.750
Ti has 14 neighbours at 2.53–3.18 Å; Ge has 7 neighbours at 2.53–2.75 Å.

VASP's OSZICAR for TiGe2 at 20 GPa, and the stress from its OUTCAR, to which the script adds a correction for the finite basis (the Pulay stress):
       N       E                     dE             d eps       ncg     rms          rms(c)
DAV:   1    -0.859776882538E+02   -0.85978E+02   -0.23583E+00 31388   0.288E+01    0.333E+00
DAV:   2    -0.856636156238E+02    0.31407E+00   -0.12840E+00 32412   0.233E+01    0.147E+00
DAV:   3    -0.856297008884E+02    0.33915E-01   -0.24901E-01 37308   0.747E+00    0.103E+00
DAV:   4    -0.856322771325E+02   -0.25762E-02   -0.18991E-02 34268   0.139E+00    0.975E-01
DAV:   5    -0.856328677891E+02   -0.59066E-03   -0.13269E-03 38236   0.427E-01    0.961E-01
DAV:   6    -0.856378905592E+02   -0.50228E-02   -0.90837E-03 32732   0.129E+00    0.844E-01
DAV:   7    -0.856381897601E+02   -0.29920E-03   -0.19003E-03 36356   0.530E-01    0.794E-01
DAV:   8    -0.856365956572E+02    0.15941E-02   -0.64843E-04 35508   0.382E-01    0.627E-01
DAV:   9    -0.856360629401E+02    0.53272E-03   -0.28801E-04 32756   0.173E-01    0.526E-01
DAV:  10    -0.856358763219E+02    0.18662E-03   -0.61674E-05 31228   0.934E-02    0.493E-01
DAV:  11    -0.856356272375E+02    0.24908E-03   -0.61940E-05 24148   0.948E-02    0.444E-01
DAV:  12    -0.856348020165E+02    0.82522E-03   -0.11682E-03 32028   0.406E-01    0.235E-01
DAV:  13    -0.856346611751E+02    0.14084E-03   -0.43400E-04 37428   0.205E-01    0.157E-01
DAV:  14    -0.856345838893E+02    0.77286E-04   -0.11722E-04 26244   0.125E-01    0.919E-02
DAV:  15    -0.856345461001E+02    0.37789E-04   -0.13390E-04 32036   0.122E-01    0.328E-02
DAV:  16    -0.856345426875E+02    0.34126E-05   -0.43223E-05 28660   0.714E-02    0.828E-04
DAV:  17    -0.856345429287E+02   -0.24123E-06   -0.25874E-06 14980   0.291E-02
   1 F= -.85634543E+02 E0= -.85630831E+02  d E =-.742289E-02
  in kB     198.98638   187.69998   180.52275     0.00000    -0.00000     0.00000
  external pressure =      189.07 kB  Pullay stress =        0.00 kB

Ti5Ge4 at 20 GPa, as DFT relaxed it:
P63/mcm; a 7.533, b 7.533, c 5.090, α 90.0, β 90.0, γ 120.0
Ti 6g 0.000 0.723 0.250
Ti 4d 0.667 0.333 0.000
Ge 6g 0.000 0.389 0.250
Ge 2b 0.000 0.000 0.000
Ti has 14 or 15 neighbours at 2.45–3.29 Å; Ge has 6 or 9 neighbours at 2.45–2.68 Å.

VASP's OSZICAR for Ti5Ge4 at 20 GPa, and the stress from its OUTCAR, to which the script adds a correction for the finite basis (the Pulay stress):
       N       E                     dE             d eps       ncg     rms          rms(c)
DAV:   1    -0.268492030768E+03   -0.26849E+03   -0.59417E+00  8432   0.219E+01    0.218E+00
DAV:   2    -0.268396790014E+03    0.95241E-01   -0.14039E+00 10320   0.136E+01    0.132E+00
DAV:   3    -0.268436206705E+03   -0.39417E-01   -0.56806E-01 10920   0.560E+00    0.219E+00
DAV:   4    -0.268429761730E+03    0.64450E-02   -0.96736E-02 10744   0.243E+00    0.189E+00
DAV:   5    -0.268433091826E+03   -0.33301E-02   -0.28417E-02 11192   0.108E+00    0.249E+00
DAV:   6    -0.268439484635E+03   -0.63928E-02   -0.29717E-02  9720   0.159E+00    0.534E-01
DAV:   7    -0.268436277331E+03    0.32073E-02   -0.16326E-02 10896   0.113E+00    0.192E-01
DAV:   8    -0.268436674011E+03   -0.39668E-03   -0.29814E-03 10672   0.367E-01    0.197E-01
DAV:   9    -0.268436700844E+03   -0.26833E-04   -0.82434E-04 10600   0.170E-01    0.191E-01
DAV:  10    -0.268436616881E+03    0.83963E-04   -0.60260E-04  8968   0.164E-01    0.129E-01
DAV:  11    -0.268436666273E+03   -0.49392E-04   -0.92634E-04  9200   0.194E-01    0.167E-01
DAV:  12    -0.268436662107E+03    0.41662E-05   -0.13671E-04  6856   0.100E-01    0.164E-01
DAV:  13    -0.268436641258E+03    0.20849E-04   -0.23605E-05  4888   0.432E-02    0.148E-01
DAV:  14    -0.268436554680E+03    0.86578E-04   -0.25836E-04  8408   0.919E-02    0.723E-02
DAV:  15    -0.268436564253E+03   -0.95726E-05   -0.34311E-05  6160   0.561E-02    0.711E-02
DAV:  16    -0.268436557152E+03    0.71005E-05   -0.17879E-05  5136   0.405E-02    0.497E-02
DAV:  17    -0.268436552030E+03    0.51227E-05   -0.57894E-05  6344   0.469E-02    0.191E-02
DAV:  18    -0.268436552160E+03   -0.12997E-06   -0.16851E-05  5048   0.465E-02
   1 F= -.26843655E+03 E0= -.26841083E+03  d E =-.514422E-01
  in kB     183.55544   183.55544   191.80306    -0.00000     0.00000     0.00000
  external pressure =      186.30 kB  Pullay stress =        0.00 kB

BaGe2 at 20 GPa, as DFT relaxed it:
Fd-3m (origin choice 1); a 7.764, b 7.764, c 7.764, α 90.0, β 90.0, γ 90.0
Ba 8b 0.250 0.750 0.250
Ge 16c 0.875 0.875 0.125
Ba has 16 neighbours at 3.22–3.36 Å; Ge has 12 neighbours at 2.74–3.22 Å.

VASP's OSZICAR for BaGe2 at 20 GPa, and the stress from its OUTCAR, to which the script adds a correction for the finite basis (the Pulay stress):
       N       E                     dE             d eps       ncg     rms          rms(c)
DAV:   1    -0.109228527145E+03   -0.10923E+03   -0.21757E+00  5248   0.123E+01    0.102E+00
DAV:   2    -0.109212250259E+03    0.16277E-01   -0.18896E-01  6336   0.616E+00    0.870E-01
DAV:   3    -0.109213987562E+03   -0.17373E-02   -0.38591E-02  6944   0.165E+00    0.547E-01
DAV:   4    -0.109215234674E+03   -0.12471E-02   -0.48431E-03  5968   0.664E-01    0.199E-01
DAV:   5    -0.109215300761E+03   -0.66087E-04   -0.83432E-04  6688   0.326E-01    0.426E-02
DAV:   6    -0.109215308489E+03   -0.77283E-05   -0.93188E-05  6288   0.709E-02    0.449E-02
DAV:   7    -0.109215303525E+03    0.49643E-05   -0.10826E-05  5968   0.205E-02    0.122E-02
DAV:   8    -0.109215302336E+03    0.11891E-05   -0.74222E-07  3488   0.121E-02
   1 F= -.10921530E+03 E0= -.10920459E+03  d E =-.214284E-01
  in kB     197.67987   197.67987   197.67987     0.00000     0.00000     0.00000
  external pressure =      197.68 kB  Pullay stress =        0.00 kB
